# A swap for S1: Ba2AuF7

Its self-consistent runs, the preliminary ones and those for corrections included. Energies and band edges depend on the cutoff and k-points, and different programs and functionals share no zero. A gap that is reported also takes in k-points off these meshes
| Program | Functional | Cutoff (eV) | Cell | Å³/atom | k-points | Energy (eV) | Band edges on its mesh (eV) | Pressure (GPa) | Largest force (eV/Å) |
| --- | --- | --- | --- | --- | --- | --- | --- | --- | --- |
| Our DFT code | r2scan+rvv10 | 500 | Ba4Au2F14 | 16.204 | 13 | −61521.89259 | 4.6826 6.9388 | −0.173 | 0.0650 |
| Our DFT code | r2scan+rvv10 | 500 | Ba4Au2F14 | 16.191 | 13 | −61521.89325 | 4.6965 6.9824 | 0.005 | 0.0027 |
| Our DFT code | r2scan+rvv10 | 500 | Ba4Au2F14 | 16.191 | 39 | −61521.89327 | 4.7005 6.9750 | 0.005 | 0.0027 |
| Our DFT code | r2scan+rvv10 | 500 | Ba16Au8F56 | 16.191 | 6 | −246085.21831 | 4.7747 6.8346 | 0.593 | 0.0069 |
| Our DFT code | r2scan+rvv10 (spin) | 500 | Ba16Au8F56 | 16.191 | 6 | −246085.21831 | 4.7748 6.8346 | 0.593 | 0.0069 |
| Our DFT code | r2scan+rvv10 | 500 | Ba16Au8F56 | 16.191 | 6 | −246085.22666 | 4.7068 6.8809 | 0.716 | 0.0207 |
| Our DFT code | r2scan+rvv10 (spin) | 500 | Ba16Au8F56 | 16.191 | 6 | −246085.22666 | 4.7068 6.8809 | 0.716 | 0.0207 |
| Our DFT code | r2scan+rvv10 | 500 | Ba16Au8F56 | 16.191 | 6 | −246084.80520 | 4.8562 6.9040 | 0.508 | 0.0080 |
| Our DFT code | r2scan+rvv10 (spin) | 500 | Ba16Au8F56 | 16.191 | 6 | −246084.80520 | 4.8563 6.9040 | 0.508 | 0.0080 |
| Our DFT code | r2scan+rvv10 (spin) | 500 | Ba16Au8F56 | 16.191 | 6 | −246084.80520 | 4.8562 6.9040 | 0.508 | 0.0080 |
| Our DFT code | r2scan+rvv10 | 500 | Ba4Au2F14 | 16.191 | 38 | −61521.89325 | 4.7006 6.9688 | 0.005 | 0.0027 |
| Our DFT code | r2scan+rvv10 | 500 | Ba4Au2F14 | 16.191 | 13 | −61521.89325 | 4.6965 6.9824 |  |  |
| Our DFT code | r2scan+rvv10 | 500 | Ba4Au2F14 | 16.191 | 18 | −61521.89322 | 4.7006 6.9678 | 0.005 | 0.0027 |
| Our DFT code | r2scan+rvv10 | 500 | Ba16Au8F56 | 16.191 | 10 | −246085.22674 | 4.6985 6.8809 | 0.717 | 0.0207 |
| Our DFT code | r2scan+rvv10 | 500 | Ba16Au8F56 | 16.191 | 10 | −246085.21841 | 4.7701 6.8345 | 0.594 | 0.0068 |
| Our DFT code | r2scan+rvv10 | 500 | Ba16Au8F56 | 16.191 | 6 | −246087.57275 | 4.7014 6.9660 | 0.003 | 0.0151 |
